# A search under pressure: NaTi3Al3Br4Cl18

DFT here is VASP in r²SCAN+rVV10.

S348 at 0.5 GPa, as DFT relaxed it:
P1; a 7.339, b 9.093, c 12.374, α 94.2, β 91.6, γ 103.2
Na 0.540 0.097 0.252
Ti 0.455 0.607 0.968
Ti 0.039 0.178 0.772
Ti 0.641 0.562 0.589
Al 0.846 0.257 0.013
Al 0.235 0.819 0.387
Al 0.996 0.112 0.332
Br 0.757 0.014 0.717
Br 0.472 0.546 0.144
Br 0.252 0.025 0.740
Br 0.225 0.738 0.941
Cl 0.434 0.667 0.667
Cl 0.145 0.593 0.420
Cl 0.566 0.131 0.019
Cl 0.490 0.947 0.461
Cl 0.824 0.250 0.399
Cl 0.566 0.322 0.611
Cl 0.042 0.114 0.967
Cl 0.914 0.660 0.669
Cl 0.240 0.851 0.218
Cl 0.386 0.390 0.866
Cl 0.019 0.944 0.453
Cl 0.840 0.977 0.197
Cl 0.091 0.322 0.638
Cl 0.270 0.243 0.312
Cl 0.728 0.739 0.931
Cl 0.650 0.595 0.418
Cl 0.884 0.374 0.863
Cl 0.942 0.411 0.147
Na has 6 Cl at 2.71–3.01 Å; Ti has 4 or 5 Br/Cl at 2.16–2.54 Å; Al has 4 Cl at 2.08–2.29 Å.

VASP's OSZICAR for S348 at 0.5 GPa, and the stress from its OUTCAR, to which the script adds a correction for the finite basis (the Pulay stress):
       N       E                     dE             d eps       ncg     rms          rms(c)
DAV:   1    -0.278019188245E+03   -0.27802E+03   -0.86910E+00  4942   0.404E+01    0.980E+00
DAV:   2    -0.275186440175E+03    0.28327E+01   -0.58202E+00  5008   0.301E+01    0.715E+00
DAV:   3    -0.274587630143E+03    0.59881E+00   -0.11397E+00  4920   0.208E+01    0.295E+00
DAV:   4    -0.274554368779E+03    0.33261E-01   -0.39108E-01  5168   0.471E+00    0.150E+00
DAV:   5    -0.274563236775E+03   -0.88680E-02   -0.71877E-02  5048   0.279E+00    0.783E-01
DAV:   6    -0.274553462421E+03    0.97744E-02   -0.27989E-02  5000   0.214E+00    0.392E-01
DAV:   7    -0.274553223885E+03    0.23854E-03   -0.56209E-03  5032   0.897E-01    0.220E-01
DAV:   8    -0.274553010988E+03    0.21290E-03   -0.11862E-03  5080   0.363E-01    0.156E-01
DAV:   9    -0.274552590457E+03    0.42053E-03   -0.99696E-04  4976   0.472E-01    0.746E-02
DAV:  10    -0.274552509281E+03    0.81175E-04   -0.28888E-04  4552   0.187E-01    0.158E-02
DAV:  11    -0.274552510208E+03   -0.92637E-06   -0.27786E-05  2768   0.391E-02
   1 F= -.27455251E+03 E0= -.27455251E+03  d E =-.110386E-47
  in kB       3.68339     3.82978     3.80368    -0.05370    -0.00505     0.06273
  external pressure =        3.77 kB  Pullay stress =        0.00 kB

S339 at 0.5 GPa, as DFT relaxed it:
P1; a 6.373, b 9.304, c 14.384, α 99.3, β 99.6, γ 96.3
Na 0.226 0.354 0.968
Ti 0.089 0.960 0.508
Ti 0.577 0.384 0.354
Ti 0.553 0.519 0.729
Al 0.315 0.017 0.873
Al 0.158 0.974 0.107
Al 0.808 0.617 0.104
Br 0.443 0.942 0.497
Br 0.369 0.549 0.583
Br 0.654 0.287 0.712
Br 0.890 0.969 0.359
Cl 0.112 0.193 0.104
Cl 0.083 0.159 0.610
Cl 0.018 0.599 0.228
Cl 0.813 0.373 0.480
Cl 0.473 0.571 0.101
Cl 0.256 0.859 0.975
Cl 0.332 0.529 0.833
Cl 0.894 0.515 0.974
Cl 0.555 0.184 0.959
Cl 0.551 0.612 0.349
Cl 0.944 0.771 0.557
Cl 0.411 0.893 0.757
Cl 0.676 0.273 0.227
Cl 0.264 0.276 0.365
Cl 0.841 0.680 0.771
Cl 0.359 0.925 0.223
Cl 0.020 0.100 0.842
Cl 0.822 0.860 0.090
Na has 6 Cl at 2.70–2.84 Å; Ti has 4 Br/Cl at 2.16–2.32 Å; Al has 4 Cl at 2.07–2.30 Å.

VASP's OSZICAR for S339 at 0.5 GPa, and the stress from its OUTCAR, to which the script adds a correction for the finite basis (the Pulay stress):
       N       E                     dE             d eps       ncg     rms          rms(c)
DAV:   1    -0.276691596806E+03   -0.27669E+03   -0.70276E+00  6768   0.325E+01    0.828E+00
DAV:   2    -0.275064841958E+03    0.16268E+01   -0.39552E+00  6976   0.264E+01    0.625E+00
DAV:   3    -0.274560641186E+03    0.50420E+00   -0.73630E-01  6840   0.165E+01    0.274E+00
DAV:   4    -0.274554202442E+03    0.64387E-02   -0.22605E-01  7224   0.363E+00    0.132E+00
DAV:   5    -0.274556425895E+03   -0.22235E-02   -0.58612E-02  7072   0.235E+00    0.558E-01
DAV:   6    -0.274551478746E+03    0.49471E-02   -0.18707E-02  6920   0.146E+00    0.346E-01
DAV:   7    -0.274551546300E+03   -0.67554E-04   -0.34329E-03  6856   0.570E-01    0.189E-01
DAV:   8    -0.274550924740E+03    0.62156E-03   -0.10083E-03  6984   0.434E-01    0.529E-02
DAV:   9    -0.274550962296E+03   -0.37556E-04   -0.39933E-04  7016   0.127E-01    0.509E-02
DAV:  10    -0.274550899173E+03    0.63122E-04   -0.44680E-05  4672   0.113E-01    0.138E-02
DAV:  11    -0.274550900216E+03   -0.10429E-05   -0.10823E-04  6104   0.550E-02    0.115E-02
DAV:  12    -0.274550899152E+03    0.10646E-05   -0.20273E-05  3448   0.347E-02
   1 F= -.27455090E+03 E0= -.27455090E+03  d E =-.322392E-45
  in kB       3.70127     3.70808     3.55680    -0.03577     0.05730     0.01001
  external pressure =        3.66 kB  Pullay stress =        0.00 kB

S338 at 0.5 GPa, as DFT relaxed it:
P1; a 6.348, b 9.101, c 14.531, α 95.8, β 92.5, γ 91.6
Na 0.287 0.386 0.986
Ti 0.023 0.891 0.491
Ti 0.494 0.372 0.363
Ti 0.311 0.565 0.717
Al 0.433 0.048 0.904
Al 0.161 0.987 0.121
Al 0.829 0.633 0.107
Br 0.676 0.308 0.494
Br 0.159 0.348 0.644
Br 0.541 0.659 0.618
Br 0.836 0.949 0.361
Cl 0.115 0.213 0.114
Cl 0.876 0.992 0.613
Cl 0.009 0.584 0.223
Cl 0.347 0.974 0.493
Cl 0.501 0.587 0.110
Cl 0.300 0.880 0.994
Cl 0.491 0.511 0.842
Cl 0.952 0.559 0.977
Cl 0.621 0.203 0.993
Cl 0.068 0.719 0.758
Cl 0.505 0.610 0.362
Cl 0.018 0.652 0.491
Cl 0.611 0.916 0.813
Cl 0.640 0.268 0.241
Cl 0.169 0.294 0.367
Cl 0.332 0.925 0.235
Cl 0.162 0.150 0.852
Cl 0.835 0.886 0.106
Na has 6 Cl at 2.69–2.83 Å; Ti has 4 Br/Cl at 2.17–2.32 Å; Al has 4 Cl at 2.07–2.30 Å.

VASP's OSZICAR for S338 at 0.5 GPa, and the stress from its OUTCAR, to which the script adds a correction for the finite basis (the Pulay stress):
       N       E                     dE             d eps       ncg     rms          rms(c)
DAV:   1    -0.275844081889E+03   -0.27584E+03   -0.60761E+00  6747   0.247E+01    0.714E+00
DAV:   2    -0.274963914449E+03    0.88017E+00   -0.27086E+00  6912   0.223E+01    0.569E+00
DAV:   3    -0.274537047949E+03    0.42687E+00   -0.51847E-01  6808   0.141E+01    0.259E+00
DAV:   4    -0.274547200694E+03   -0.10153E-01   -0.19008E-01  7264   0.381E+00    0.830E-01
DAV:   5    -0.274537893828E+03    0.93069E-02   -0.52972E-02  7112   0.186E+00    0.375E-01
DAV:   6    -0.274538067034E+03   -0.17321E-03   -0.59306E-03  6808   0.406E-01    0.315E-01
DAV:   7    -0.274537574535E+03    0.49250E-03   -0.11417E-03  7080   0.200E-01    0.180E-01
DAV:   8    -0.274537452977E+03    0.12156E-03   -0.87826E-04  6848   0.175E-01    0.667E-02
DAV:   9    -0.274537423508E+03    0.29469E-04   -0.15197E-04  5952   0.111E-01    0.535E-02
DAV:  10    -0.274537414247E+03    0.92605E-05   -0.13668E-05  3344   0.346E-02    0.421E-02
DAV:  11    -0.274537387056E+03    0.27191E-04   -0.72371E-05  5040   0.637E-02    0.173E-02
DAV:  12    -0.274537395803E+03   -0.87468E-05   -0.11161E-04  5192   0.360E-02    0.199E-02
DAV:  13    -0.274537393847E+03    0.19557E-05   -0.23538E-06  2584   0.118E-02
   1 F= -.27453739E+03 E0= -.27453739E+03  d E =-.542687E-32
  in kB       3.79822     3.85503     3.87651     0.01871    -0.02785    -0.01378
  external pressure =        3.84 kB  Pullay stress =        0.00 kB

TiCl4 at 0.5 GPa, as DFT relaxed it:
C2/c; a 11.400, b 7.022, c 5.912, α 90.0, β 90.4, γ 90.0
Ti 4e 0.000 0.336 0.750
Cl 8f 0.115 0.611 0.928
Cl 8f 0.875 0.136 0.601
Ti has 6 Cl at 2.18–2.56 Å.

VASP's OSZICAR for TiCl4 at 0.5 GPa, and the stress from its OUTCAR, to which the script adds a correction for the finite basis (the Pulay stress):
       N       E                     dE             d eps       ncg     rms          rms(c)
DAV:   1    -0.945365511942E+02   -0.94537E+02   -0.20570E+00  3960   0.101E+01    0.244E+00
DAV:   2    -0.945356384266E+02    0.91277E-03   -0.10898E-01  4824   0.453E+00    0.141E+00
DAV:   3    -0.945288626794E+02    0.67757E-02   -0.18710E-02  4760   0.326E+00    0.864E-01
DAV:   4    -0.945287780944E+02    0.84585E-04   -0.90451E-03  4792   0.788E-01    0.183E-01
DAV:   5    -0.945288411328E+02   -0.63038E-04   -0.12382E-03  4224   0.292E-01    0.762E-02
DAV:   6    -0.945288605280E+02   -0.19395E-04   -0.23214E-04  4104   0.882E-02    0.410E-02
DAV:   7    -0.945288597774E+02    0.75060E-06   -0.13017E-05  2864   0.426E-02
   1 F= -.94528860E+02 E0= -.94528860E+02  d E =-.167143E-39
  in kB       2.54214     2.57942     2.55624     0.00000     0.00000     0.02402
  external pressure =        2.56 kB  Pullay stress =        0.00 kB

TiBr4 at 0.5 GPa, as DFT relaxed it:
C2/c; a 12.103, b 7.442, c 6.283, α 90.0, β 90.5, γ 90.0
Ti 4e 0.000 0.337 0.250
Br 8f 0.117 0.613 0.426
Br 8f 0.874 0.134 0.100
Ti has 6 Br at 2.34–2.72 Å.

VASP's OSZICAR for TiBr4 at 0.5 GPa, and the stress from its OUTCAR, to which the script adds a correction for the finite basis (the Pulay stress):
       N       E                     dE             d eps       ncg     rms          rms(c)
DAV:   1    -0.149815938676E+03   -0.14982E+03   -0.30579E+00  4768   0.357E+01    0.733E+00
DAV:   2    -0.148948584442E+03    0.86735E+00   -0.34441E+00  4776   0.407E+01    0.927E+00
DAV:   3    -0.147761953957E+03    0.11866E+01   -0.93869E-01  4880   0.383E+01    0.200E+00
DAV:   4    -0.147728444181E+03    0.33510E-01   -0.51242E-01  4616   0.516E+00    0.399E-01
DAV:   5    -0.147743458611E+03   -0.15014E-01   -0.28978E-02  4384   0.138E+00    0.644E-01
DAV:   6    -0.147734248694E+03    0.92099E-02   -0.92784E-03  4880   0.197E+00    0.139E-01
DAV:   7    -0.147734921579E+03   -0.67288E-03   -0.48488E-03  4976   0.751E-01    0.177E-01
DAV:   8    -0.147734320710E+03    0.60087E-03   -0.14811E-03  4688   0.525E-01    0.418E-02
DAV:   9    -0.147734321894E+03   -0.11840E-05   -0.32688E-04  4920   0.140E-01    0.138E-02
DAV:  10    -0.147734317882E+03    0.40128E-05   -0.31555E-05  3656   0.268E-02    0.734E-03
DAV:  11    -0.147734319431E+03   -0.15492E-05   -0.36401E-06  2096   0.362E-02
   1 F= -.14773432E+03 E0= -.14773432E+03  d E =-.165707E-28
  in kB       2.90076     2.98612     2.94880     0.00000    -0.00000     0.05067
  external pressure =        2.95 kB  Pullay stress =        0.00 kB

AlCl3 at 0.5 GPa, as DFT relaxed it:
C2/m; a 5.895, b 10.202, c 6.037, α 90.0, β 108.6, γ 90.0
Al 4h 0.500 0.667 0.500
Cl 4i 0.781 0.000 0.267
Cl 8j 0.752 0.177 0.730
Al has 6 Cl at 2.32 Å.

VASP's OSZICAR for AlCl3 at 0.5 GPa, and the stress from its OUTCAR, to which the script adds a correction for the finite basis (the Pulay stress):
       N       E                     dE             d eps       ncg     rms          rms(c)
DAV:   1    -0.625116920303E+02   -0.62512E+02   -0.14664E+00  2808   0.741E+00    0.259E+00
DAV:   2    -0.625066663693E+02    0.50257E-02   -0.58697E-02  3216   0.120E+00    0.187E+00
DAV:   3    -0.625062495465E+02    0.41682E-03   -0.18152E-02  3336   0.645E-01    0.581E-01
DAV:   4    -0.625058384443E+02    0.41110E-03   -0.18936E-03  3464   0.219E-01    0.163E-01
DAV:   5    -0.625058321146E+02    0.63297E-05   -0.29440E-04  3312   0.707E-02    0.742E-02
DAV:   6    -0.625058294756E+02    0.26390E-05   -0.25438E-05  3256   0.253E-02    0.264E-02
DAV:   7    -0.625058278514E+02    0.16242E-05   -0.32508E-06  2112   0.839E-03
   1 F= -.62505828E+02 E0= -.62505828E+02  d E =-.425924E-13
  in kB       5.00375     5.00474     4.71031     0.00000     0.00000    -0.01738
  external pressure =        4.91 kB  Pullay stress =        0.00 kB

